# The removal of an element for S1: LiSn2Pd2Cl9

Its self-consistent runs, the preliminary ones and those for corrections included. Energies and band edges depend on the cutoff and k-points, and different programs and functionals share no zero
| Program | Functional | Cutoff (eV) | Cell | Å³/atom | k-points | Energy (eV) | Pressure (GPa) | Largest force (eV/Å) |
| --- | --- | --- | --- | --- | --- | --- | --- | --- |
| VASP | r2scan+rvv10 (spin) | 500 | Pd2Sn2Cl9 | 30.666 | 10 | −153.86709 |  | 0.2727 |
| VASP | r2scan+rvv10 (spin) | 600 | Pd2Sn2Cl9 | 27.875 | 18 | −154.05280 | 0.006 | 0.0044 |
| VASP | r2scan+rvv10 (spin) | 600 | Pd2Sn2Cl9 | 27.871 | 18 | −154.05251 | 0.000 | 0.0020 |
| VASP | r2scan+rvv10 (spin) | 600 | Pd2Sn2Cl9 | 27.871 | 52 | −154.05258 | 0.078 | 0.0023 |
| VASP | r2scan+rvv10 (spin) | 500 | Pd2Sn2Cl9 | 28.328 | 10 | −153.23278 |  | 1.9965 |
| VASP | r2scan+rvv10 (spin) | 600 | Pd2Sn2Cl9 | 27.888 | 13 | −154.05257 | 0.010 | 0.0293 |
| VASP | r2scan+rvv10 (spin) | 600 | Pd2Sn2Cl9 | 27.888 | 52 | −154.05234 | 0.059 | 0.0321 |
| VASP | r2scan+rvv10 | 500 | Pd2Sn2Cl9 | 27.871 | 18 | −153.81482 |  | 0.1873 |
| VASP | r2scan+rvv10 (spin) | 500 | Pd2Sn2Cl9 | 27.871 | 18 | −154.01020 |  | 0.0084 |
| VASP | r2scan+rvv10 (spin) | 500 | Pd4Sn4Cl18 | 27.871 | 10 | −308.02645 |  | 0.0277 |
| VASP | r2scan+rvv10 (spin) | 500 | Pd2Sn2Cl9 | 27.871 | 18 | −154.01035 |  | 0.0095 |
| VASP | r2scan+rvv10 (spin) | 500 | Pd4Sn4Cl18 | 27.871 | 10 | −308.02054 |  | 0.0233 |
| VASP | r2scan+rvv10 (spin) | 500 | Pd2Sn2Cl9 | 27.871 | 19 | −154.01005 |  | 0.0088 |
| VASP | r2scan+rvv10 (spin) | 500 | Pd4Sn4Cl18 | 27.871 | 10 | −308.02569 |  | 0.0305 |
| VASP | r2scan+rvv10 (spin) | 500 | Pd2Sn2Cl9 | 27.871 | 19 | −154.00994 |  | 0.0085 |
| VASP | r2scan+rvv10 (spin) | 500 | Pd4Sn4Cl18 | 27.871 | 10 | −308.02111 |  | 0.0201 |
| VASP | r2scan+rvv10 (spin) | 500 | Pd2Sn2Cl9 | 27.871 | 18 | −154.01002 |  | 0.0087 |
| VASP | r2scan+rvv10 (spin) | 500 | Pd4Sn4Cl18 | 27.871 | 10 | −308.02250 |  | 0.0241 |
| VASP | r2scan+rvv10 (spin) | 500 | Pd2Sn2Cl9 | 27.871 | 20 | −154.01044 |  | 0.0092 |
| VASP | r2scan+rvv10 (spin) | 500 | Pd4Sn4Cl18 | 27.871 | 10 | −308.02707 |  | 0.0301 |
| VASP | r2scan+rvv10 (spin) | 500 | Pd4Sn4Cl18 | 27.871 | 10 | −308.02741 |  | 0.0292 |
| VASP | r2scan+rvv10 (spin) | 600 | Pd2Sn2Cl9 | 27.862 | 31 | −154.05256 | 0.002 | 0.0009 |
| VASP | r2scan+rvv10 (spin) | 600 | Pd2Sn2Cl9 | 27.837 | 38 | −154.05256 | 0.016 | 0.0021 |
| VASP | r2scan+rvv10 (spin) | 600 | Pd4Sn4Cl18 | 27.771 | 19 | −308.11159 | 0.017 | 0.0084 |
| VASP | r2scan+rvv10 (spin) | 600 | Pd4Sn4Cl18 | 27.981 | 19 | −308.11148 | 0.015 | 0.0128 |
| VASP | r2scan+rvv10 (spin) | 500 | Pd2Cl4 | 23.257 | 14 | −69.23004 |  | 0.0046 |
| VASP | r2scan+rvv10 | 600 | Pd2Cl4 | 21.706 | 14 | −69.29580 | −0.017 | 0.0032 |
| VASP | r2scan+rvv10 | 600 | Pd2Cl4 | 21.706 | 64 | −69.29589 | 0.092 | 0.0048 |
| VASP | r2scan+rvv10 | 600 | Pd2Cl4 | 21.706 | 52 | −69.29586 | 0.091 | 0.0048 |
| VASP | r2scan+rvv10 (spin) | 500 | Sn4Cl16 | 35.209 | 6 | −212.02109 |  | 0.0291 |
| VASP | r2scan+rvv10 | 600 | Sn4Cl16 | 30.026 | 4 | −212.37461 | −0.039 | 0.0073 |
| VASP | r2scan+rvv10 | 600 | Sn4Cl16 | 29.821 | 5 | −212.38299 | −0.001 | 0.0052 |
| VASP | r2scan+rvv10 | 600 | Sn4Cl16 | 29.821 | 14 | −212.38515 | 0.055 | 0.0047 |
| VASP | r2scan+rvv10 (spin) | 500 | Sn1Pd3 | 16.046 | 10 | −89.52990 |  | 0.0000 |
| VASP | r2scan+rvv10 | 600 | Sn1Pd3 | 15.871 | 10 | −89.56018 | 0.039 | 0.0000 |
| VASP | r2scan+rvv10 (spin) | 500 | Sn1Pd3 | 15.871 | 28 | −89.56654 |  | 0.0000 |
| VASP | r2scan+rvv10 | 500 | Sn1Pd3 | 15.871 | 28 | −89.56654 |  | 0.0000 |
| VASP | r2scan+rvv10 | 600 | Sn1Pd3 | 15.871 | 84 | −89.60040 | −0.164 | 0.0000 |
| VASP | r2scan+rvv10 (spin) | 600 | Pd2Sn2Cl9 | 27.837 | 38 | −154.05256 | 0.075 | 0.0114 |
